# Phonons of CuI in DFT: NaZn6Cu6Ag5I24

Calculated with VASP (r²SCAN+rVV10) and phonopy.

## The displacements

| Run | Atom | Displacement (Å) | Energy above the undisplaced cell (meV) | Restoring force over displacement (eV/Å²) | Electronic steps |
| --- | --- | --- | --- | --- | --- |
| 1 | Cu 1 | 0.0065 −0.0113 −0.0152 | 1.46 | 2.637 | 16 |
| 2 | Cu 10 | 0.0065 −0.0113 −0.0152 | −0.31 | 3.177 | 13 |
| 3 | I 37 | 0.0065 −0.0113 −0.0152 | 1.59 | 5.477 | 16 |
| 4 | I 46 | 0.0065 −0.0113 −0.0152 | 0.45 | 5.276 | 16 |
| 5 | Cu 1 | −0.0065 0.0113 0.0152 | −0.37 | 3.190 | 14 |
| 6 | Cu 10 | −0.0065 0.0113 0.0152 | 1.40 | 2.603 | 18 |
| 7 | I 37 | −0.0065 0.0113 0.0152 | 0.49 | 5.375 | 14 |
| 8 | I 46 | −0.0065 0.0113 0.0152 | 1.62 | 5.298 | 17 |

## The run that the report quotes

```
DAV:  10    -0.126568113837E+04    0.16937E-03   -0.59781E-04  1200   0.234E-01    0.161E-01
DAV:  11    -0.126568110721E+04    0.31167E-04   -0.21405E-04  1288   0.525E-02    0.120E-01
DAV:  12    -0.126568109002E+04    0.17187E-04   -0.26643E-05   888   0.469E-02    0.106E-01
DAV:  13    -0.126568106511E+04    0.24911E-04   -0.30496E-05  1088   0.323E-02    0.868E-02
DAV:  14    -0.126568104407E+04    0.21040E-04   -0.51363E-05  1336   0.261E-02    0.524E-02
DAV:  15    -0.126568104113E+04    0.29437E-05   -0.75976E-06   568   0.136E-02    0.403E-02
DAV:  16    -0.126568104009E+04    0.10402E-05   -0.36832E-06   464   0.619E-03
   1 F= -.12656810E+04 E0= -.12656810E+04  d E =-.110985E-14
```

```
  FREE ENERGIE OF THE ION-ELECTRON SYSTEM (eV)
  ---------------------------------------------------
  free  energy   TOTEN  =     -1265.68104009 eV

  energy  without entropy=    -1265.68104009  energy(sigma->0) =    -1265.68104009
 POSITION                                       TOTAL-FORCE (eV/Angst)
 -----------------------------------------------------------------------------------
      0.00000      0.00000     -9.67525         0.000075      0.000025      0.062293
     -2.05206    -10.66284     -9.67525         0.000031      0.000094      0.062037
      2.05206    -10.66284     -9.67525        -0.000110      0.000093      0.062159
      4.10413     -7.10856     -9.67525        -0.000138      0.000041      0.061916
     -4.10413     -7.10856     -9.67525         0.000168      0.000017      0.061954
      0.00000     -7.10856     -9.67525        -0.000070      0.000077      0.061891
      2.05206     -3.55428     -9.67525        -0.000033     -0.000110      0.061950
     -0.00000    -14.21712     -9.67525        -0.000037     -0.000018      0.061800
     -2.05206     -3.55428     -9.67525         0.000085     -0.000180      0.061951
     -0.00000    -18.95615     -8.32873        -0.000053     -0.000162     -0.058565
     -2.05207     -8.29332     -8.32873        -0.000084     -0.000066     -0.058797
      2.05206     -8.29332     -8.32873         0.000069      0.000045     -0.058807
     -2.05207    -15.40187     -8.32873        -0.000063      0.000031     -0.058691
      2.05206    -15.40187     -8.32873         0.000055      0.000006     -0.058594
     -0.00000     -4.73904     -8.32873         0.000012      0.000061     -0.058789
     -4.10413    -11.84760     -8.32873        -0.000074      0.000014     -0.058625
     -0.00000    -11.84760     -8.32873        -0.000087     -0.000030     -0.058810
      4.10413    -11.84760     -8.32873         0.000138      0.000053     -0.058589
     -4.10413     -9.47808     -1.12646         0.013164      0.008062     -0.064421
      0.00000     -9.47808     -1.12646        -0.000513      0.000176     -0.058975
      4.10413     -9.47808     -1.12646        -0.002268      0.001493     -0.057031
      0.00000    -16.58664     -1.12646         0.000196      0.000539     -0.059191
     -2.05206     -5.92380     -1.12646         0.000533      0.000274     -0.059314
      2.05207     -5.92380     -1.12646        -0.000708      0.000733     -0.059202
     -2.05206    -13.03236     -1.12646        -0.000328     -0.000003     -0.058679
      2.05207    -13.03236     -1.12646         0.000086     -0.000320     -0.058952
      0.00000     -2.36952     -1.12646        -0.000208     -0.029264     -0.072522
      0.00000      0.00000     -2.47299        -0.002679      0.004642      0.011568
     -2.05206    -10.66284     -2.47299        -0.000415      0.000336      0.061439
      2.05206    -10.66284     -2.47299        -0.000015     -0.000014      0.061373
      4.10413     -7.10856     -2.47299        -0.000097     -0.000050      0.061366
     -4.10413     -7.10856     -2.47299         0.000144     -0.000622      0.061537
      0.00000     -7.10856     -2.47299        -0.000010     -0.000041      0.061765
      2.05206     -3.55428     -2.47299        -0.001039      0.000457      0.061590
     -0.00000    -14.21712     -2.47299        -0.000035      0.000131      0.061710
     -2.05206     -3.55428     -2.47299         0.001060      0.000466      0.061642
      0.00650     -0.01125    -14.31799        -0.026988      0.048003      0.134821
     -2.05206    -10.66284    -14.30278         0.005457      0.000926      0.036707
      2.05206    -10.66284    -14.30278         0.006239      0.001009      0.036819
      4.10413     -7.10856    -14.30278         0.005803     -0.010222      0.036953
     -4.10413     -7.10856    -14.30278        -0.003808     -0.004615      0.037032
      0.00000     -7.10856    -14.30278        -0.000028     -0.000032      0.035947
      2.05206     -3.55428    -14.30278         0.005979     -0.009832      0.036774
     -0.00000    -14.21712    -14.30278         0.000090     -0.000036      0.035973
     -2.05206     -3.55428    -14.30278        -0.003942     -0.004384      0.036877
     -0.00000    -18.95615    -10.90683        -0.000027     -0.001968     -0.042058
     -2.05207     -8.29332    -10.90683         0.000043      0.000024     -0.038941
      2.05206     -8.29332    -10.90683         0.000030      0.000104     -0.039070
     -2.05207    -15.40187    -10.90683        -0.000013      0.000122     -0.039141
      2.05206    -15.40187    -10.90683         0.000000      0.000157     -0.039235
     -0.00000     -4.73904    -10.90683         0.000006      0.000048     -0.038987
     -4.10413    -11.84760    -10.90683        -0.000334      0.000257     -0.039762
     -0.00000    -11.84760    -10.90683        -0.000043     -0.000046     -0.039178
      4.10413    -11.84760    -10.90683         0.001020      0.000619     -0.041102
     -4.10413     -9.47808     -3.70456         0.005573      0.003284     -0.048431
      0.00000     -9.47808     -3.70456        -0.000013     -0.000207     -0.038581
      4.10413     -9.47808     -3.70456        -0.001960      0.001136     -0.043679
      0.00000    -16.58664     -3.70456        -0.000068     -0.000012     -0.038610
     -2.05206     -5.92380     -3.70456        -0.000154     -0.000055     -0.038504
      2.05207     -5.92380     -3.70456         0.000248     -0.000103     -0.038551
     -2.05206    -13.03236     -3.70456         0.000270     -0.000033     -0.038873
      2.05207    -13.03236     -3.70456        -0.000251      0.000042     -0.038633
      0.00000     -2.36952     -3.70456        -0.000037     -0.010664     -0.053117
      0.00000      0.00000     -7.10051         0.000111      0.000004      0.035778
     -2.05206    -10.66284     -7.10051        -0.000070     -0.000008      0.035596
      2.05206    -10.66284     -7.10051         0.000114     -0.000110      0.035817
      4.10413     -7.10856     -7.10051         0.000251     -0.000138      0.035572
     -4.10413     -7.10856     -7.10051        -0.000169     -0.000147      0.035585
      0.00000     -7.10856     -7.10051        -0.000072     -0.000027      0.036011
      2.05206     -3.55428     -7.10051         0.000070     -0.000018      0.035487
     -0.00000    -14.21712     -7.10051         0.000052     -0.000067      0.035828
     -2.05206     -3.55428     -7.10051        -0.000131      0.000002      0.035486
 -----------------------------------------------------------------------------------
    total drift:                                0.000097     -0.000266     -0.009498
```

## Frequencies at the wave vectors that the supercell holds, in THz

(0.333, 0.000, 0.000): 1.01 1.06 1.12 1.15 1.21 1.24 1.83 1.99 2.17 2.20 2.68 2.73 2.90 2.94 3.48 3.53 3.54 3.55 3.86 3.87 4.78 4.83 5.00 5.09

(0.333, 0.333, 0.000): 1.42 1.42 1.53 1.68 1.82 1.82 1.84 1.84 2.50 2.50 2.51 2.55 3.31 3.31 3.60 3.61 3.61 3.64 3.96 3.96 4.88 4.88 4.97 4.98

Further known sources of error: the cutoff or the Fourier grid; the electrons' incomplete convergence; the mesh of k-points or wave vectors.
